# A comparison of methods: Cd5Bi6PbO18F6

The nominal charges in Cd5Bi6PbO18F6 are Cd +2, Bi +5, Pb +2, O -2 and F -1.

VASP's OUTCAR for polymorph F1, relaxed in r2SCAN+D3(BJ)
  FREE ENERGIE OF THE ION-ELECTRON SYSTEM (eV)
  ---------------------------------------------------
  free  energy   TOTEN  =      -686.35791148 eV
  energy  without entropy=     -686.35791148  energy(sigma->0) =     -686.35791148
 Edisp (eV)   -3.29073
  in kB      -3.46293    -3.51361    -3.61361     0.04471    -0.11639    -0.05724
  external pressure =       -3.53 kB  Pullay stress =        0.00 kB
 VOLUME and BASIS-vectors are now :
 -----------------------------------------------------------------------------
  energy-cutoff  :      600.00
  volume of cell :      551.28
      direct lattice vectors                 reciprocal lattice vectors
     5.620738674 -0.004128520 -0.003037549     0.177938565  0.008859947  0.036080753
    -0.402981460  8.010980402  0.020206885     0.000095810  0.124814202  0.007645105
    -2.445295124 -0.748035201 12.243088746     0.000043989 -0.000203804  0.081675069
  length of vectors
     5.620741011  8.021135167 12.507287753     0.181775830  0.125048158  0.081675335

VASP's OUTCAR for polymorph F1, relaxed in r2SCAN+D4
  FREE ENERGIE OF THE ION-ELECTRON SYSTEM (eV)
  ---------------------------------------------------
  free  energy   TOTEN  =      -686.12804659 eV
  energy  without entropy=     -686.12804659  energy(sigma->0) =     -686.12804659
  Edisp (eV):   -3.05354
  in kB      -3.72035    -3.58839    -3.55406     0.01999     0.00002    -0.02064
  external pressure =       -3.62 kB  Pullay stress =        0.00 kB
 VOLUME and BASIS-vectors are now :
 -----------------------------------------------------------------------------
  energy-cutoff  :      600.00
  volume of cell :      552.78
      direct lattice vectors                 reciprocal lattice vectors
     5.623929549 -0.005486745 -0.003597015     0.177843336  0.008866755  0.036069961
    -0.405139171  8.023206492  0.025270296     0.000126418  0.124621011  0.007562654
    -2.447708441 -0.740947009 12.250593368     0.000051958 -0.000254462  0.081623690
  length of vectors
     5.623933376  8.033468662 12.514684054     0.181680802  0.124850335  0.081624103

VASP's OUTCAR for polymorph F1, relaxed in r2SCAN+rVV10
  FREE ENERGIE OF THE ION-ELECTRON SYSTEM (eV)
  ---------------------------------------------------
  free  energy   TOTEN  =      -672.72394942 eV
  energy  without entropy=     -672.72394942  energy(sigma->0) =     -672.72394942
  in kB      -2.72251    -2.81564    -2.63724     0.10976    -0.03160    -0.08541
  external pressure =       -2.73 kB  Pullay stress =        0.00 kB
 VOLUME and BASIS-vectors are now :
 -----------------------------------------------------------------------------
  energy-cutoff  :      600.00
  volume of cell :      546.65
      direct lattice vectors                 reciprocal lattice vectors
     5.611196916 -0.006232839 -0.002139231     0.178238662  0.008857634  0.036005365
    -0.387583706  7.983060901 -0.045232942     0.000141968  0.125313322  0.007270232
    -2.431252663 -0.705573797 12.209095524     0.000031756  0.000465820  0.081939393
  length of vectors
     5.611200785  7.992592101 12.468794545     0.182054565  0.125524121  0.081940723

VASP's OUTCAR for polymorph F1-3, relaxed in r2SCAN+D3(BJ)
  FREE ENERGIE OF THE ION-ELECTRON SYSTEM (eV)
  ---------------------------------------------------
  free  energy   TOTEN  =      -686.28082633 eV
  energy  without entropy=     -686.28082633  energy(sigma->0) =     -686.28082633
 Edisp (eV)   -3.31489
  in kB      -3.10784    -3.09122    -2.77465    -0.05778     0.00030    -0.06946
  external pressure =       -2.99 kB  Pullay stress =        0.00 kB
 VOLUME and BASIS-vectors are now :
 -----------------------------------------------------------------------------
  energy-cutoff  :      600.00
  volume of cell :      547.08
      direct lattice vectors                 reciprocal lattice vectors
     5.549023241 -0.004499280 -0.001620977     0.180226422  0.003949355  0.038764072
    -0.178380381  7.989839887  0.015327212     0.000102646  0.125153573  0.003999245
    -2.645486443 -0.392140223 12.339654581     0.000023548 -0.000154936  0.081039670
  length of vectors
     5.549025302  7.991845588 12.626141440     0.184390385  0.125217496  0.081039822

VASP's OUTCAR for polymorph F1-3, relaxed in r2SCAN+D4
  FREE ENERGIE OF THE ION-ELECTRON SYSTEM (eV)
  ---------------------------------------------------
  free  energy   TOTEN  =      -686.05369281 eV
  energy  without entropy=     -686.05369281  energy(sigma->0) =     -686.05369281
  Edisp (eV):   -3.07892
  in kB      -3.11910    -3.16240    -2.86544    -0.04380    -0.00510    -0.08503
  external pressure =       -3.05 kB  Pullay stress =        0.00 kB
 VOLUME and BASIS-vectors are now :
 -----------------------------------------------------------------------------
  energy-cutoff  :      600.00
  volume of cell :      548.81
      direct lattice vectors                 reciprocal lattice vectors
     5.551785044 -0.006071721 -0.002557431     0.180144447  0.003977981  0.038747231
    -0.180722967  8.001825251  0.018714323     0.000138485  0.124965394  0.003942449
    -2.648761196 -0.386824986 12.354390117     0.000037081 -0.000188473  0.080944936
  length of vectors
     5.551788953  8.003887703 12.641065011     0.184307336  0.125027644  0.080945164

VASP's OUTCAR for polymorph F1-3, relaxed in r2SCAN+rVV10
  FREE ENERGIE OF THE ION-ELECTRON SYSTEM (eV)
  ---------------------------------------------------
  free  energy   TOTEN  =      -672.65469769 eV
  energy  without entropy=     -672.65469769  energy(sigma->0) =     -672.65469769
  in kB      -2.63913    -2.53556    -2.22649     0.01274     0.14295    -0.00094
  external pressure =       -2.47 kB  Pullay stress =        0.00 kB
 VOLUME and BASIS-vectors are now :
 -----------------------------------------------------------------------------
  energy-cutoff  :      600.00
  volume of cell :      542.88
      direct lattice vectors                 reciprocal lattice vectors
     5.544677063  0.020381825  0.007808376     0.180280231  0.004874937  0.039057475
    -0.200949614  7.957713410 -0.065700744    -0.000466519  0.125679027  0.003218016
    -2.656327687 -0.324841549 12.301536397    -0.000116924  0.000668139  0.081283054
  length of vectors
     5.544720022  7.960521343 12.589257188     0.184526999  0.125721085  0.081285884

VASP's OUTCAR for CdF2, relaxed in r2SCAN+D3(BJ)
  FREE ENERGIE OF THE ION-ELECTRON SYSTEM (eV)
  ---------------------------------------------------
  free  energy   TOTEN  =       -34.03054878 eV
  energy  without entropy=      -34.03054878  energy(sigma->0) =      -34.03054878
 Edisp (eV)   -0.23852
  in kB      -2.38156    -2.38156    -2.38156     0.00000    -0.00000    -0.00000
  external pressure =       -2.38 kB  Pullay stress =        0.00 kB
 VOLUME and BASIS-vectors are now :
 -----------------------------------------------------------------------------
  energy-cutoff  :      600.00
  volume of cell :       38.80
      direct lattice vectors                 reciprocal lattice vectors
     0.000000000  2.686928033  2.686928033    -0.186086115  0.186086115  0.186086115
     2.686928033  0.000000000  2.686928033     0.186086115 -0.186086115  0.186086115
     2.686928033  2.686928033 -0.000000000     0.186086115  0.186086115 -0.186086115
  length of vectors
     3.799890066  3.799890066  3.799890066     0.322310606  0.322310606  0.322310606

VASP's OUTCAR for CdF2, relaxed in r2SCAN+D4
  FREE ENERGIE OF THE ION-ELECTRON SYSTEM (eV)
  ---------------------------------------------------
  free  energy   TOTEN  =       -33.99918243 eV
  energy  without entropy=      -33.99918243  energy(sigma->0) =      -33.99918243
  Edisp (eV):   -0.20687
  in kB      -2.32929    -2.32929    -2.32929     0.00000    -0.00000     0.00000
  external pressure =       -2.33 kB  Pullay stress =        0.00 kB
 VOLUME and BASIS-vectors are now :
 -----------------------------------------------------------------------------
  energy-cutoff  :      600.00
  volume of cell :       38.86
      direct lattice vectors                 reciprocal lattice vectors
     0.000000000  2.688426282  2.688426282    -0.185982410  0.185982410  0.185982410
     2.688426282  0.000000000  2.688426282     0.185982410 -0.185982410  0.185982410
     2.688426282  2.688426282 -0.000000000     0.185982410  0.185982410 -0.185982410
  length of vectors
     3.802008910  3.802008910  3.802008910     0.322130984  0.322130984  0.322130984

VASP's OUTCAR for CdF2, relaxed in r2SCAN+rVV10
  FREE ENERGIE OF THE ION-ELECTRON SYSTEM (eV)
  ---------------------------------------------------
  free  energy   TOTEN  =       -32.92246891 eV
  energy  without entropy=      -32.92246891  energy(sigma->0) =      -32.92246891
  in kB      -2.11368    -2.11368    -2.11368     0.00000     0.00000     0.00000
  external pressure =       -2.11 kB  Pullay stress =        0.00 kB
 VOLUME and BASIS-vectors are now :
 -----------------------------------------------------------------------------
  energy-cutoff  :      600.00
  volume of cell :       38.66
      direct lattice vectors                 reciprocal lattice vectors
    -0.000000000  2.683713884  2.683713884    -0.186308981  0.186308981  0.186308981
     2.683713884 -0.000000000  2.683713884     0.186308981 -0.186308981  0.186308981
     2.683713884  2.683713884 -0.000000000     0.186308981  0.186308981 -0.186308981
  length of vectors
     3.795344572  3.795344572  3.795344572     0.322696622  0.322696622  0.322696622

VASP's OUTCAR for Cd4Bi2O9, relaxed in r2SCAN+D3(BJ)
  FREE ENERGIE OF THE ION-ELECTRON SYSTEM (eV)
  ---------------------------------------------------
  free  energy   TOTEN  =      -540.22783866 eV
  energy  without entropy=     -540.22777229  energy(sigma->0) =     -540.22780548
 Edisp (eV)   -3.50994
  in kB      -1.59338    -1.59338    -1.39762     0.00000    -0.00000     0.00000
  external pressure =       -1.53 kB  Pullay stress =        0.00 kB
 VOLUME and BASIS-vectors are now :
 -----------------------------------------------------------------------------
  energy-cutoff  :      600.00
  volume of cell :      411.68
      direct lattice vectors                 reciprocal lattice vectors
     5.665833775 -0.000000000  0.000000000     0.176496530  0.101900319 -0.000000000
    -2.832916888  4.906755983  0.000000000     0.000000000  0.203800638 -0.000000000
     0.000000000  0.000000000 14.808114538    -0.000000000 -0.000000000  0.067530542
  length of vectors
     5.665833775  5.665833775 14.808114538     0.203800638  0.203800638  0.067530542

VASP's OUTCAR for Cd4Bi2O9, relaxed in r2SCAN+D4
  FREE ENERGIE OF THE ION-ELECTRON SYSTEM (eV)
  ---------------------------------------------------
  free  energy   TOTEN  =      -539.92555277 eV
  energy  without entropy=     -539.92548071  energy(sigma->0) =     -539.92551674
  Edisp (eV):   -3.20235
  in kB      -1.66823    -1.66823    -1.52947    -0.00000     0.00000    -0.00000
  external pressure =       -1.62 kB  Pullay stress =        0.00 kB
 VOLUME and BASIS-vectors are now :
 -----------------------------------------------------------------------------
  energy-cutoff  :      600.00
  volume of cell :      412.33
      direct lattice vectors                 reciprocal lattice vectors
     5.667757540 -0.000000000  0.000000000     0.176436623  0.101865732 -0.000000000
    -2.833878770  4.908422012  0.000000000     0.000000000  0.203731464 -0.000000000
     0.000000000  0.000000000 14.821462601    -0.000000000 -0.000000000  0.067469725
  length of vectors
     5.667757540  5.667757540 14.821462601     0.203731464  0.203731464  0.067469725

VASP's OUTCAR for Cd4Bi2O9, relaxed in r2SCAN+rVV10
  FREE ENERGIE OF THE ION-ELECTRON SYSTEM (eV)
  ---------------------------------------------------
  free  energy   TOTEN  =      -528.70370427 eV
  energy  without entropy=     -528.70332374  energy(sigma->0) =     -528.70351401
  in kB      -2.96204    -2.96204    -3.09624     0.00000     0.00000     0.00000
  external pressure =       -3.01 kB  Pullay stress =        0.00 kB
 VOLUME and BASIS-vectors are now :
 -----------------------------------------------------------------------------
  energy-cutoff  :      600.00
  volume of cell :      411.98
      direct lattice vectors                 reciprocal lattice vectors
     5.669033174 -0.000000000  0.000000000     0.176396922  0.101842810 -0.000000000
    -2.834516587  4.909526744  0.000000000     0.000000000  0.203685620 -0.000000000
     0.000000000  0.000000000 14.802197377    -0.000000000 -0.000000000  0.067557537
  length of vectors
     5.669033174  5.669033174 14.802197377     0.203685620  0.203685620  0.067557537

VASP's OUTCAR for BiOF, relaxed in r2SCAN+D3(BJ)
  FREE ENERGIE OF THE ION-ELECTRON SYSTEM (eV)
  ---------------------------------------------------
  free  energy   TOTEN  =      -294.68646992 eV
  energy  without entropy=     -294.68646992  energy(sigma->0) =     -294.68646992
 Edisp (eV)   -1.28357
  in kB      -3.74342    -3.74342    -3.45774     0.00000     0.00000     0.00000
  external pressure =       -3.65 kB  Pullay stress =        0.00 kB
 VOLUME and BASIS-vectors are now :
 -----------------------------------------------------------------------------
  energy-cutoff  :      600.00
  volume of cell :      174.96
      direct lattice vectors                 reciprocal lattice vectors
     5.323293124  0.000000000  0.000000000     0.187853642  0.000000000  0.000000000
     0.000000000  5.323293124  0.000000000     0.000000000  0.187853642  0.000000000
     0.000000000  0.000000000  6.174223036     0.000000000  0.000000000  0.161963699
  length of vectors
     5.323293124  5.323293124  6.174223036     0.187853642  0.187853642  0.161963699

VASP's OUTCAR for BiOF, relaxed in r2SCAN+D4
  FREE ENERGIE OF THE ION-ELECTRON SYSTEM (eV)
  ---------------------------------------------------
  free  energy   TOTEN  =      -294.57962399 eV
  energy  without entropy=     -294.57962399  energy(sigma->0) =     -294.57962399
  Edisp (eV):   -1.17178
  in kB      -3.78823    -3.78823    -3.50189     0.00000     0.00000     0.00000
  external pressure =       -3.69 kB  Pullay stress =        0.00 kB
 VOLUME and BASIS-vectors are now :
 -----------------------------------------------------------------------------
  energy-cutoff  :      600.00
  volume of cell :      175.67
      direct lattice vectors                 reciprocal lattice vectors
     5.330964191  0.000000000  0.000000000     0.187583327  0.000000000  0.000000000
     0.000000000  5.330964191  0.000000000     0.000000000  0.187583327  0.000000000
     0.000000000  0.000000000  6.181432185     0.000000000  0.000000000  0.161774807
  length of vectors
     5.330964191  5.330964191  6.181432185     0.187583327  0.187583327  0.161774807

VASP's OUTCAR for BiOF, relaxed in r2SCAN+rVV10
  FREE ENERGIE OF THE ION-ELECTRON SYSTEM (eV)
  ---------------------------------------------------
  free  energy   TOTEN  =      -289.83300344 eV
  energy  without entropy=     -289.83300344  energy(sigma->0) =     -289.83300344
  in kB      -2.68319    -2.68319    -2.53269     0.00000    -0.00000     0.00000
  external pressure =       -2.63 kB  Pullay stress =        0.00 kB
 VOLUME and BASIS-vectors are now :
 -----------------------------------------------------------------------------
  energy-cutoff  :      600.00
  volume of cell :      173.79
      direct lattice vectors                 reciprocal lattice vectors
     5.306404431  0.000000000  0.000000000     0.188451524  0.000000000  0.000000000
     0.000000000  5.306404431  0.000000000     0.000000000  0.188451524  0.000000000
     0.000000000  0.000000000  6.172026102     0.000000000  0.000000000  0.162021350
  length of vectors
     5.306404431  5.306404431  6.172026102     0.188451524  0.188451524  0.162021350

VASP's OUTCAR for Cd2PbO4, relaxed in r2SCAN+D3(BJ)
  FREE ENERGIE OF THE ION-ELECTRON SYSTEM (eV)
  ---------------------------------------------------
  free  energy   TOTEN  =      -258.79099213 eV
  energy  without entropy=     -258.79099213  energy(sigma->0) =     -258.79099213
 Edisp (eV)   -1.72219
  in kB      -1.46611    -1.16375    -1.77433    -0.00000     0.00000     0.00000
  external pressure =       -1.47 kB  Pullay stress =        0.00 kB
 VOLUME and BASIS-vectors are now :
 -----------------------------------------------------------------------------
  energy-cutoff  :      600.00
  volume of cell :      185.85
      direct lattice vectors                 reciprocal lattice vectors
     0.000000000  0.000000000  3.306811785     0.000000000  0.000000000  0.302406083
     5.678192356  0.000000000  0.000000000     0.176112385  0.000000000  0.000000000
     0.000000000  9.898116852  0.000000000     0.000000000  0.101029319  0.000000000
  length of vectors
     3.306811785  5.678192356  9.898116852     0.302406083  0.176112385  0.101029319

VASP's OUTCAR for Cd2PbO4, relaxed in r2SCAN+D4
  FREE ENERGIE OF THE ION-ELECTRON SYSTEM (eV)
  ---------------------------------------------------
  free  energy   TOTEN  =      -258.58227472 eV
  energy  without entropy=     -258.58227472  energy(sigma->0) =     -258.58227472
  Edisp (eV):   -1.50985
  in kB      -1.30270    -0.99728    -1.62552    -0.00000     0.00000     0.00000
  external pressure =       -1.31 kB  Pullay stress =        0.00 kB
 VOLUME and BASIS-vectors are now :
 -----------------------------------------------------------------------------
  energy-cutoff  :      600.00
  volume of cell :      186.28
      direct lattice vectors                 reciprocal lattice vectors
     0.000000000  0.000000000  3.308753371     0.000000000  0.000000000  0.302228630
     5.680698712  0.000000000  0.000000000     0.176034684  0.000000000  0.000000000
     0.000000000  9.910346528  0.000000000     0.000000000  0.100904645  0.000000000
  length of vectors
     3.308753371  5.680698712  9.910346528     0.302228630  0.176034684  0.100904645

VASP's OUTCAR for Cd2PbO4, relaxed in r2SCAN+rVV10
  FREE ENERGIE OF THE ION-ELECTRON SYSTEM (eV)
  ---------------------------------------------------
  free  energy   TOTEN  =      -253.39119939 eV
  energy  without entropy=     -253.39119939  energy(sigma->0) =     -253.39119939
  in kB      -1.25043    -0.95928    -1.54198    -0.00000     0.00000     0.00000
  external pressure =       -1.25 kB  Pullay stress =        0.00 kB
 VOLUME and BASIS-vectors are now :
 -----------------------------------------------------------------------------
  energy-cutoff  :      600.00
  volume of cell :      185.78
      direct lattice vectors                 reciprocal lattice vectors
     0.000000000  0.000000000  3.307569044     0.000000000  0.000000000  0.302336848
     5.680552091  0.000000000  0.000000000     0.176039227  0.000000000  0.000000000
     0.000000000  9.887733619  0.000000000     0.000000000  0.101135411  0.000000000
  length of vectors
     3.307569044  5.680552091  9.887733619     0.302336848  0.176039227  0.101135411

VASP's OUTCAR for O, relaxed in r2SCAN+D3(BJ)
  FREE ENERGIE OF THE ION-ELECTRON SYSTEM (eV)
  ---------------------------------------------------
  free  energy   TOTEN  =       -48.51239808 eV
  energy  without entropy=      -48.51239808  energy(sigma->0) =      -48.51239808
 Edisp (eV)   -0.17917
  in kB      -2.78613    -2.39758    -2.69138     0.00322     0.00444    -0.22986
  external pressure =       -2.63 kB  Pullay stress =        0.00 kB
 VOLUME and BASIS-vectors are now :
 -----------------------------------------------------------------------------
  energy-cutoff  :      600.00
  volume of cell :      141.74
      direct lattice vectors                 reciprocal lattice vectors
     3.334517937  0.000897179  0.011397270     0.299837141  0.000381648  0.016436709
    -0.005167774  4.000367432  0.001384504    -0.000068574  0.249976816  0.000385075
    -0.582376488 -0.016525518 10.624049557    -0.000321650 -0.000032986  0.094108384
  length of vectors
     3.334537535  4.000371009 10.640012427     0.300287566  0.249977122  0.094108939

VASP's OUTCAR for O, relaxed in r2SCAN+D4
  FREE ENERGIE OF THE ION-ELECTRON SYSTEM (eV)
  ---------------------------------------------------
  free  energy   TOTEN  =       -48.51724843 eV
  energy  without entropy=      -48.51724843  energy(sigma->0) =      -48.51724843
  Edisp (eV):   -0.18393
  in kB      -2.78103    -2.38498    -2.68524     0.00441     0.00359    -0.23557
  external pressure =       -2.62 kB  Pullay stress =        0.00 kB
 VOLUME and BASIS-vectors are now :
 -----------------------------------------------------------------------------
  energy-cutoff  :      600.00
  volume of cell :      141.87
      direct lattice vectors                 reciprocal lattice vectors
     3.335764907  0.000812823  0.011621120     0.299724046  0.000388126  0.016412506
    -0.005271926  4.001515180  0.001647015    -0.000062178  0.249905104  0.000368535
    -0.581888639 -0.015816100 10.626784071    -0.000327759 -0.000039157  0.094083841
  length of vectors
     3.335785248  4.001518992 10.642715078     0.300173324  0.249905383  0.094084420

VASP's OUTCAR for O, relaxed in r2SCAN+rVV10
  FREE ENERGIE OF THE ION-ELECTRON SYSTEM (eV)
  ---------------------------------------------------
  free  energy   TOTEN  =       -46.55455904 eV
  energy  without entropy=      -46.55455904  energy(sigma->0) =      -46.55455904
  in kB      -3.04643    -2.95310    -2.95587     0.05759    -0.19511     0.00912
  external pressure =       -2.99 kB  Pullay stress =        0.00 kB
 VOLUME and BASIS-vectors are now :
 -----------------------------------------------------------------------------
  energy-cutoff  :      600.00
  volume of cell :      131.90
      direct lattice vectors                 reciprocal lattice vectors
     3.239313014  0.004930246 -0.091973344     0.308965099 -0.000034016  0.009073272
     0.000274807  3.911311033  0.005306020    -0.000392665  0.255668946 -0.000124536
    -0.305968322  0.004605129 10.418919558     0.002727599 -0.000130504  0.096059400
  length of vectors
     3.240622194  3.911314642 10.423412233     0.309098298  0.255669278  0.096098206

VASP's OUTCAR for O2 gas, relaxed in r2SCAN+D3(BJ)
  FREE ENERGIE OF THE ION-ELECTRON SYSTEM (eV)
  ---------------------------------------------------
  free  energy   TOTEN  =       -12.04108563 eV
  energy  without entropy=      -12.04108563  energy(sigma->0) =      -12.04108563
 Edisp (eV)   -0.00177
  in kB      -0.04050    -0.03470    -0.06186    -0.00005    -0.00224     0.00121
  external pressure =       -0.05 kB  Pullay stress =        0.00 kB
 VOLUME and BASIS-vectors are now :
 -----------------------------------------------------------------------------
  energy-cutoff  :      600.00
  volume of cell :     1634.34
      direct lattice vectors                 reciprocal lattice vectors
    11.284980000 -0.000000000  0.000000000     0.088613360 -0.000000000 -0.000000000
     0.000000000 11.338940000  0.000000000     0.000000000  0.088191665 -0.000000000
     0.000000000  0.000000000 12.772320000    -0.000000000 -0.000000000  0.078294311
  length of vectors
    11.284980000 11.338940000 12.772320000     0.088613360  0.088191665  0.078294311

VASP's OUTCAR for O2 gas, relaxed in r2SCAN+D4
  FREE ENERGIE OF THE ION-ELECTRON SYSTEM (eV)
  ---------------------------------------------------
  free  energy   TOTEN  =       -12.04109593 eV
  energy  without entropy=      -12.04109593  energy(sigma->0) =      -12.04109593
  Edisp (eV):   -0.00178
  in kB      -0.04050    -0.03469    -0.06189    -0.00005    -0.00224     0.00121
  external pressure =       -0.05 kB  Pullay stress =        0.00 kB
 VOLUME and BASIS-vectors are now :
 -----------------------------------------------------------------------------
  energy-cutoff  :      600.00
  volume of cell :     1634.34
      direct lattice vectors                 reciprocal lattice vectors
    11.284980000 -0.000000000  0.000000000     0.088613360 -0.000000000 -0.000000000
     0.000000000 11.338940000  0.000000000     0.000000000  0.088191665 -0.000000000
     0.000000000  0.000000000 12.772320000    -0.000000000 -0.000000000  0.078294311
  length of vectors
    11.284980000 11.338940000 12.772320000     0.088613360  0.088191665  0.078294311

VASP's OUTCAR for O2 gas, relaxed in r2SCAN+rVV10
  FREE ENERGIE OF THE ION-ELECTRON SYSTEM (eV)
  ---------------------------------------------------
  free  energy   TOTEN  =       -11.51832637 eV
  energy  without entropy=      -11.51832637  energy(sigma->0) =      -11.51832637
  in kB      -0.04023    -0.03436    -0.06085    -0.00006    -0.00222     0.00106
  external pressure =       -0.05 kB  Pullay stress =        0.00 kB
 VOLUME and BASIS-vectors are now :
 -----------------------------------------------------------------------------
  energy-cutoff  :      600.00
  volume of cell :     1634.34
      direct lattice vectors                 reciprocal lattice vectors
    11.284980000 -0.000000000 -0.000000000     0.088613360 -0.000000000 -0.000000000
     0.000000000 11.338940000  0.000000000     0.000000000  0.088191665 -0.000000000
     0.000000000  0.000000000 12.772320000     0.000000000 -0.000000000  0.078294311
  length of vectors
    11.284980000 11.338940000 12.772320000     0.088613360  0.088191665  0.078294311

VASP's OUTCAR for CdO, relaxed in r2SCAN+D3(BJ)
  FREE ENERGIE OF THE ION-ELECTRON SYSTEM (eV)
  ---------------------------------------------------
  free  energy   TOTEN  =       -28.92178255 eV
  energy  without entropy=      -28.92178163  energy(sigma->0) =      -28.92178209
 Edisp (eV)   -0.27966
  in kB      -1.73265    -1.73265    -1.73265    -0.00000     0.00000    -0.00000
  external pressure =       -1.73 kB  Pullay stress =        0.00 kB
 VOLUME and BASIS-vectors are now :
 -----------------------------------------------------------------------------
  energy-cutoff  :      600.00
  volume of cell :       25.76
      direct lattice vectors                 reciprocal lattice vectors
    -0.000000000  2.343941521  2.343941521    -0.213315902  0.213315902  0.213315902
     2.343941521  0.000000000  2.343941521     0.213315902 -0.213315902  0.213315902
     2.343941521  2.343941521  0.000000000     0.213315902  0.213315902 -0.213315902
  length of vectors
     3.314833889  3.314833889  3.314833889     0.369473980  0.369473980  0.369473980

VASP's OUTCAR for CdO, relaxed in r2SCAN+D4
  FREE ENERGIE OF THE ION-ELECTRON SYSTEM (eV)
  ---------------------------------------------------
  free  energy   TOTEN  =       -28.87913821 eV
  energy  without entropy=      -28.87913674  energy(sigma->0) =      -28.87913748
  Edisp (eV):   -0.23634
  in kB      -1.47843    -1.47843    -1.47843    -0.00000    -0.00000     0.00000
  external pressure =       -1.48 kB  Pullay stress =        0.00 kB
 VOLUME and BASIS-vectors are now :
 -----------------------------------------------------------------------------
  energy-cutoff  :      600.00
  volume of cell :       25.83
      direct lattice vectors                 reciprocal lattice vectors
     0.000000000  2.346100451  2.346100451    -0.213119604  0.213119604  0.213119604
     2.346100451  0.000000000  2.346100451     0.213119604 -0.213119604  0.213119604
     2.346100451  2.346100451  0.000000000     0.213119604  0.213119604 -0.213119604
  length of vectors
     3.317887076  3.317887076  3.317887076     0.369133983  0.369133983  0.369133983

VASP's OUTCAR for CdO, relaxed in r2SCAN+rVV10
  FREE ENERGIE OF THE ION-ELECTRON SYSTEM (eV)
  ---------------------------------------------------
  free  energy   TOTEN  =       -28.12962881 eV
  energy  without entropy=      -28.12961790  energy(sigma->0) =      -28.12962336
  in kB      -0.57584    -0.57584    -0.57584    -0.00000     0.00000    -0.00000
  external pressure =       -0.58 kB  Pullay stress =        0.00 kB
 VOLUME and BASIS-vectors are now :
 -----------------------------------------------------------------------------
  energy-cutoff  :      600.00
  volume of cell :       25.77
      direct lattice vectors                 reciprocal lattice vectors
    -0.000000000  2.344275425  2.344275425    -0.213285519  0.213285519  0.213285519
     2.344275425 -0.000000000  2.344275425     0.213285519 -0.213285519  0.213285519
     2.344275425  2.344275425  0.000000000     0.213285519  0.213285519 -0.213285519
  length of vectors
     3.315306100  3.315306100  3.315306100     0.369421355  0.369421355  0.369421355

VASP's OUTCAR for BiPbO2F, relaxed in r2SCAN+D3(BJ)
  FREE ENERGIE OF THE ION-ELECTRON SYSTEM (eV)
  ---------------------------------------------------
  free  energy   TOTEN  =      -276.84035027 eV
  energy  without entropy=     -276.84035027  energy(sigma->0) =     -276.84035027
 Edisp (eV)   -1.04240
  in kB      -2.25337    -2.15528    -2.06112     0.10863     0.03632    -0.01318
  external pressure =       -2.16 kB  Pullay stress =        0.00 kB
 VOLUME and BASIS-vectors are now :
 -----------------------------------------------------------------------------
  energy-cutoff  :      600.00
  volume of cell :      174.91
      direct lattice vectors                 reciprocal lattice vectors
     4.098248578 -0.002316312  0.000468751     0.243996476 -0.017096912  0.004665610
     0.418272273  5.970998058  0.006143873     0.000101256  0.167528202 -0.057442709
     0.035063859  2.451545682  7.149847171    -0.000016084 -0.000142836  0.139912184
  length of vectors
     4.098249260  5.985633404  7.558546175     0.244639230  0.177102720  0.139912258

VASP's OUTCAR for BiPbO2F, relaxed in r2SCAN+D4
  FREE ENERGIE OF THE ION-ELECTRON SYSTEM (eV)
  ---------------------------------------------------
  free  energy   TOTEN  =      -276.73270470 eV
  energy  without entropy=     -276.73270470  energy(sigma->0) =     -276.73270470
  Edisp (eV):   -0.93060
  in kB      -2.17329    -2.06861    -1.94888     0.12423     0.02429    -0.00982
  external pressure =       -2.06 kB  Pullay stress =        0.00 kB
 VOLUME and BASIS-vectors are now :
 -----------------------------------------------------------------------------
  energy-cutoff  :      600.00
  volume of cell :      175.68
      direct lattice vectors                 reciprocal lattice vectors
     4.101472580 -0.004286045  0.001024815     0.243796013 -0.016939994  0.004617479
     0.415741685  5.984122715  0.003212927     0.000188959  0.167126498 -0.057278669
     0.034889507  2.453399545  7.158592817    -0.000034986 -0.000072585  0.139717306
  length of vectors
     4.101474948  5.998547836  7.567419489     0.244427454  0.176669601  0.139717329

VASP's OUTCAR for BiPbO2F, relaxed in r2SCAN+rVV10
  FREE ENERGIE OF THE ION-ELECTRON SYSTEM (eV)
  ---------------------------------------------------
  free  energy   TOTEN  =      -272.55316342 eV
  energy  without entropy=     -272.55316342  energy(sigma->0) =     -272.55316342
  in kB      -2.85202    -2.56754    -2.34978     0.08289    -0.05200    -0.03948
  external pressure =       -2.59 kB  Pullay stress =        0.00 kB
 VOLUME and BASIS-vectors are now :
 -----------------------------------------------------------------------------
  energy-cutoff  :      600.00
  volume of cell :      174.24
      direct lattice vectors                 reciprocal lattice vectors
     4.097385888 -0.019950909  0.006612175     0.243959970 -0.018493569  0.004975285
     0.450486500  5.951900249  0.034411143     0.000910291  0.168270521 -0.056360485
     0.035739785  2.396601324  7.155898091    -0.000229801 -0.000792088  0.140011291
  length of vectors
     4.097439795  5.969023269  7.546645131     0.244710508  0.177460703  0.140013720
